# More states and competing phases in DFT: Ba5Eu2Se4O16

DFT here is VASP in r²SCAN+rVV10.

Eu2O3, as DFT relaxed it:
Ia-3; a 10.838, b 10.838, c 10.838, α 90.0, β 90.0, γ 90.0
Eu 8b 0.250 0.250 0.250
Eu 24d 0.500 0.750 0.470
O 48e 0.150 0.381 0.388
Eu has 6 O at 2.29–2.37 Å.

The relaxation of Eu2O3 on the coarser k-mesh, printed by the script:
step   energy/eV  volume/Å³  force/(eV/Å)  pressure/GPa  cycles
   1  -890.44415    641.581        0.0349        -1.077      56
   2  -890.45724    635.782        0.0058         0.175      16
   3  -890.46087    636.593        0.0018         0.042      20

VASP's OSZICAR for Eu2O3, on the final 5×5×5 k-mesh:
DAV:   6    -0.101436857326E+04   -0.15169E+01   -0.14910E+01 27495   0.110E+01    0.172E+02
DAV:   7    -0.874163895707E+03    0.14020E+03   -0.18544E+02 23220   0.517E+01    0.147E+02
DAV:   8    -0.893213035696E+03   -0.19049E+02   -0.63563E+01 25605   0.440E+01    0.186E+02
DAV:   9    -0.897097836682E+03   -0.38848E+01   -0.12642E+01 25185   0.126E+01    0.217E+02
DAV:  10    -0.896685482158E+03    0.41235E+00   -0.30916E+00 24735   0.887E+00    0.207E+02
DAV:  11    -0.889740355753E+03    0.69451E+01   -0.12731E+01 24375   0.255E+01    0.168E+02
DAV:  12    -0.900728765861E+03   -0.10988E+02   -0.14618E+01 25890   0.408E+01    0.121E+02
DAV:  13    -0.914745090069E+03   -0.14016E+02   -0.71439E+00 25275   0.843E+00    0.113E+02
DAV:  14    -0.889787987529E+03    0.24957E+02   -0.22694E+01 22695   0.201E+01    0.562E+01
DAV:  15    -0.890687458793E+03   -0.89947E+00   -0.53707E+00 25920   0.144E+01    0.645E+01
DAV:  16    -0.890768476173E+03   -0.81017E-01   -0.99539E-01 21435   0.302E+00    0.702E+01
DAV:  17    -0.890269987547E+03    0.49849E+00   -0.75933E-01 25620   0.397E+00    0.570E+01
DAV:  18    -0.890344927672E+03   -0.74940E-01   -0.15371E+00 26565   0.534E+00    0.416E+01
DAV:  19    -0.890169090694E+03    0.17584E+00   -0.19830E+00 24990   0.137E+01    0.333E+01
DAV:  20    -0.890398491907E+03   -0.22940E+00   -0.72124E-01 24330   0.266E+00    0.393E+01
DAV:  21    -0.890567757591E+03   -0.16927E+00   -0.67337E-02 29085   0.134E+00    0.413E+01
DAV:  22    -0.890510240905E+03    0.57517E-01   -0.79229E-02 25680   0.387E+00    0.399E+01
DAV:  23    -0.890978013359E+03   -0.46777E+00   -0.83176E-01 24510   0.707E+00    0.477E+01
DAV:  24    -0.890881317196E+03    0.96696E-01   -0.16140E-01 25260   0.216E+00    0.384E+01
DAV:  25    -0.890663927250E+03    0.21739E+00   -0.45955E-02 26730   0.214E+00    0.349E+01
DAV:  26    -0.890599550454E+03    0.64377E-01   -0.42848E-02 25995   0.100E+00    0.319E+01
DAV:  27    -0.890866914833E+03   -0.26736E+00   -0.53201E-02 23100   0.185E+00    0.316E+01
DAV:  28    -0.890732202836E+03    0.13471E+00   -0.32653E-02 23910   0.150E+00    0.252E+01
DAV:  29    -0.890626640403E+03    0.10556E+00   -0.30081E-02 25080   0.135E+00    0.208E+01
DAV:  30    -0.890539562617E+03    0.87078E-01   -0.30995E-02 27930   0.110E+00    0.181E+01
DAV:  31    -0.890581743548E+03   -0.42181E-01   -0.12340E-02 21810   0.655E-01    0.177E+01
DAV:  32    -0.890554030843E+03    0.27713E-01   -0.17419E-02 23490   0.857E-01    0.141E+01
DAV:  33    -0.890550208810E+03    0.38220E-02   -0.11113E-02 25905   0.543E-01    0.119E+01
DAV:  34    -0.890549048730E+03    0.11601E-02   -0.26263E-03 23775   0.225E-01    0.121E+01
DAV:  35    -0.890549011400E+03    0.37330E-04   -0.11896E-03 26850   0.168E-01    0.118E+01
DAV:  36    -0.890554418986E+03   -0.54076E-02   -0.18052E-02 24450   0.855E-01    0.960E+00
DAV:  37    -0.890558405002E+03   -0.39860E-02   -0.18217E-02 26475   0.843E-01    0.830E+00
DAV:  38    -0.890549550742E+03    0.88543E-02   -0.13014E-02 26595   0.702E-01    0.733E+00
DAV:  39    -0.890530475281E+03    0.19075E-01   -0.14854E-02 24375   0.943E-01    0.551E+00
DAV:  40    -0.890516578951E+03    0.13896E-01   -0.10391E-02 27300   0.627E-01    0.380E+00
DAV:  41    -0.890502078230E+03    0.14501E-01   -0.67827E-03 25545   0.708E-01    0.271E+00
DAV:  42    -0.890495366546E+03    0.67117E-02   -0.57839E-03 27405   0.446E-01    0.219E+00
DAV:  43    -0.890488831370E+03    0.65352E-02   -0.27939E-03 26055   0.526E-01    0.134E+00
DAV:  44    -0.890484467352E+03    0.43640E-02   -0.38309E-03 29325   0.625E-01    0.152E+00
DAV:  45    -0.890482981885E+03    0.14855E-02   -0.26743E-03 27030   0.305E-01    0.182E+00
DAV:  46    -0.890482852212E+03    0.12967E-03   -0.10082E-03 21465   0.105E-01    0.186E+00
DAV:  47    -0.890483080572E+03   -0.22836E-03   -0.13971E-04 18180   0.791E-02    0.179E+00
DAV:  48    -0.890483281721E+03   -0.20115E-03   -0.72964E-05 19650   0.539E-02    0.166E+00
DAV:  49    -0.890482921699E+03    0.36002E-03   -0.13514E-04 21825   0.129E-01    0.140E+00
DAV:  50    -0.890482099028E+03    0.82267E-03   -0.37796E-04 23850   0.253E-01    0.134E+00
DAV:  51    -0.890481306701E+03    0.79233E-03   -0.98159E-04 26910   0.356E-01    0.136E+00
DAV:  52    -0.890481335305E+03   -0.28604E-04   -0.36765E-04 23145   0.671E-02    0.127E+00
DAV:  53    -0.890481245290E+03    0.90015E-04   -0.23169E-05 13560   0.379E-02    0.128E+00
DAV:  54    -0.890481325119E+03   -0.79829E-04   -0.12479E-05 11295   0.424E-02    0.125E+00
DAV:  55    -0.890481409023E+03   -0.83904E-04   -0.83775E-06  9990   0.344E-02    0.123E+00
DAV:  56    -0.890481245734E+03    0.16329E-03   -0.58146E-05 16245   0.106E-01    0.129E+00
DAV:  57    -0.890481066355E+03    0.17938E-03   -0.32254E-04 23985   0.151E-01    0.176E+00
DAV:  58    -0.890480698795E+03    0.36756E-03   -0.25308E-04 22320   0.173E-01    0.202E+00
DAV:  59    -0.890480482033E+03    0.21676E-03   -0.27847E-04 25695   0.109E-01    0.242E+00
DAV:  60    -0.890480392615E+03    0.89418E-04   -0.12150E-04 20385   0.107E-01    0.284E+00
DAV:  61    -0.890480368633E+03    0.23982E-04   -0.66540E-05 18075   0.461E-02    0.303E+00
DAV:  62    -0.890481001058E+03   -0.63242E-03   -0.12508E-03 22815   0.406E-01    0.238E+00
DAV:  63    -0.890481007703E+03   -0.66453E-05   -0.30734E-04 21435   0.456E-02    0.213E+00
DAV:  64    -0.890480998082E+03    0.96214E-05   -0.24161E-05 13665   0.544E-02
   1 F= -.89048100E+03 E0= -.89046111E+03  d E =-.397762E-01  mag=    96.0001

BaSeO4, as DFT relaxed it:
Pnma; a 9.010, b 5.637, c 7.334, α 90.0, β 90.0, γ 90.0
Ba 4c 0.681 0.250 0.341
Se 4c 0.566 0.250 0.815
O 8d 0.418 0.513 0.318
O 4c 0.903 0.250 0.587
O 4c 0.206 0.250 0.540
Ba has 10 O at 2.69–3.12 Å; Se has 4 O at 1.64–1.66 Å.

The relaxation of BaSeO4 on the coarser k-mesh, printed by the script:
step   energy/eV  volume/Å³  force/(eV/Å)  pressure/GPa  cycles
   1   -304.5142    380.927        0.1241        -0.702       8
   2  -304.54549    373.357        0.1278         0.352      10
   3   -304.5625    372.026        0.0541         -0.07      10
   4  -304.56322    372.511         0.007        -0.039      12

VASP's OSZICAR for BaSeO4, on the final 4×3×3 k-mesh:
       N       E                     dE             d eps       ncg     rms          rms(c)
DAV:   1    -0.304557390367E+03   -0.30456E+03   -0.40992E+00  3720   0.161E+01    0.165E+00
DAV:   2    -0.304567817267E+03   -0.10427E-01   -0.33671E-01  4432   0.347E+00    0.106E+00
DAV:   3    -0.304563597776E+03    0.42195E-02   -0.34018E-02  4064   0.864E-01    0.285E-01
DAV:   4    -0.304563956830E+03   -0.35905E-03   -0.56895E-03  4352   0.478E-01    0.126E-01
DAV:   5    -0.304564054793E+03   -0.97963E-04   -0.58112E-04  4368   0.144E-01    0.674E-02
DAV:   6    -0.304564139045E+03   -0.84252E-04   -0.97172E-05  4288   0.564E-02    0.132E-02
DAV:   7    -0.304564144907E+03   -0.58615E-05   -0.46867E-06  2496   0.312E-02
   1 F= -.30456414E+03 E0= -.30456414E+03  d E =-.905029E-30

BaSeO3, as DFT relaxed it:
P21/m; a 4.688, b 5.627, c 6.776, α 90.0, β 106.8, γ 90.0
Ba 2e 0.342 0.750 0.708
Se 2e 0.932 0.250 0.840
O 4f 0.178 0.985 0.322
O 2e 0.692 0.750 0.121
Ba has 9 O at 2.76–3.06 Å; Se has 3 O at 1.70–1.71 Å.

The relaxation of BaSeO3 on the coarser k-mesh, printed by the script:
step   energy/eV  volume/Å³  force/(eV/Å)  pressure/GPa  cycles
   1  -138.81237    174.856        0.0666        -0.788       8
   2  -138.82493    171.378        0.0679         0.143       9
   3  -138.82684    171.151        0.0089         0.019      10

VASP's OSZICAR for BaSeO3, on the final 5×4×4 k-mesh:
       N       E                     dE             d eps       ncg     rms          rms(c)
DAV:   1    -0.138887655780E+03   -0.13889E+03   -0.27741E+00  4856   0.196E+01    0.197E+00
DAV:   2    -0.138828167714E+03    0.59488E-01   -0.24208E-01  5904   0.640E+00    0.734E-01
DAV:   3    -0.138828961170E+03   -0.79346E-03   -0.40003E-02  4944   0.132E+00    0.392E-01
DAV:   4    -0.138828215352E+03    0.74582E-03   -0.11086E-02  5976   0.992E-01    0.187E-01
DAV:   5    -0.138827770950E+03    0.44440E-03   -0.22244E-03  5088   0.526E-01    0.739E-02
DAV:   6    -0.138827818740E+03   -0.47789E-04   -0.64974E-04  5736   0.182E-01    0.454E-02
DAV:   7    -0.138827834367E+03   -0.15627E-04   -0.10883E-04  5248   0.121E-01    0.152E-02
DAV:   8    -0.138827828926E+03    0.54406E-05   -0.12386E-05  4136   0.556E-02    0.416E-03
DAV:   9    -0.138827827970E+03    0.95596E-06   -0.35058E-06  3056   0.196E-02
   1 F= -.13882783E+03 E0= -.13882783E+03  d E =-.379286E-20
